# Phonons of AgBr in DFT: KY6AgAuBr21

Calculated with VASP (r²SCAN+rVV10) and phonopy.

## The displacements

| Run | Atom | Displacement (Å) | Energy above the undisplaced cell (meV) | Restoring force over displacement (eV/Å²) | Electronic steps |
| --- | --- | --- | --- | --- | --- |
| 1 | Br 1 | 0.0107 0.0053 0.0160 | 0.57 | 2.856 | 10 |
| 2 | Ag 21 | 0.0107 0.0053 0.0160 | 0.44 | 2.162 | 10 |
| 3 | Br 1 | −0.0107 −0.0053 −0.0160 | 0.57 | 2.856 | 10 |
| 4 | Ag 21 | −0.0107 −0.0053 −0.0160 | 0.44 | 2.162 | 10 |

## The run that the report quotes

```
DAV:   4    -0.654105200425E+03    0.13502E-02   -0.24446E-02  6904   0.112E+00    0.211E-01
DAV:   5    -0.654104792711E+03    0.40771E-03   -0.51900E-03  6728   0.474E-01    0.596E-02
DAV:   6    -0.654104808499E+03   -0.15788E-04   -0.76625E-04  8504   0.963E-02    0.283E-02
DAV:   7    -0.654104809397E+03   -0.89807E-06   -0.33756E-05  6272   0.241E-02    0.207E-02
DAV:   8    -0.654104831799E+03   -0.22402E-04   -0.25713E-05  5592   0.290E-02    0.305E-03
DAV:   9    -0.654104836776E+03   -0.49770E-05   -0.82924E-06  3640   0.854E-03    0.147E-03
DAV:  10    -0.654104836820E+03   -0.43481E-07   -0.86860E-07  2736   0.667E-03
   1 F= -.65410484E+03 E0= -.65410484E+03  d E =-.644448E-16
```

```
  FREE ENERGIE OF THE ION-ELECTRON SYSTEM (eV)
  ---------------------------------------------------
  free  energy   TOTEN  =      -654.10483682 eV

  energy  without entropy=     -654.10483682  energy(sigma->0) =     -654.10483682
 POSITION                                       TOTAL-FORCE (eV/Angst)
 -----------------------------------------------------------------------------------
      0.01069      0.00535      0.01604        -0.030458     -0.015269     -0.045857
      0.00000      2.86985      2.86985         0.000093      0.007511      0.006448
     -0.00000      5.73969      5.73969        -0.000179     -0.000544     -0.000345
     -8.60954     -0.00000      2.86985         0.009040      0.000120      0.008024
      2.86985      2.86985      5.73969         0.008742      0.000143      0.007797
     -2.86985      2.86985      0.00000         0.000405     -0.003357     -0.000564
     -5.73969      0.00000      5.73969         0.000132      0.007301      0.006357
     -2.86985     -0.00000      8.60954         0.000357     -0.003350     -0.000570
     -5.73969     -2.86985      2.86985        -0.000182     -0.000546     -0.000361
     -2.86985     -2.86985      5.73969        -0.000022      0.000164      0.000483
     -8.60954      2.86985      0.00000         0.003987      0.005460     -0.001109
     -5.73969      2.86985      2.86985        -0.000171      0.000204     -0.000665
     -0.00000     -2.86985      8.60954         0.000115     -0.004876      0.001091
     -2.86985      2.86985      5.73969        -0.004526     -0.000402     -0.000843
     -5.73969      0.00000      0.00000        -0.001662     -0.000479     -0.001440
     -2.86985     -0.00000      2.86985        -0.004554     -0.000405     -0.000888
     -0.00000      0.00000      5.73969        -0.000193      0.000188     -0.000726
     -5.73969      5.73969      0.00000         0.000111     -0.004955      0.001047
     -2.86985      5.73969      2.86985        -0.000039      0.000161      0.000487
      2.86985     -0.00000      8.60954         0.003948      0.005378     -0.001085
     -2.86985     -5.73969      5.73969        -0.000562     -0.000975     -0.001825
     -2.86985     -2.86985      8.60954        -0.000498      0.001187     -0.000179
     -2.86985      5.73969      0.00000        -0.000502      0.001211     -0.000243
     -5.73969      2.86985      5.73969        -0.000228     -0.000358      0.014039
     -5.73969     -5.73969      2.86985        -0.000356      0.004947     -0.000499
      0.00000      5.73969      2.86985        -0.000010     -0.001970      0.000093
     -8.60954      0.00000      0.00000         0.010197     -0.000043     -0.000583
     -5.73969     -0.00000      2.86985        -0.000846      0.000185     -0.000754
     -2.86985      0.00000      5.73969         0.000449     -0.000127      0.000091
      0.00000     -0.00000      8.60954        -0.000794      0.000750      0.000153
      0.00000     -2.86985      5.73969        -0.000005     -0.000286     -0.000811
     -2.86985      5.73969      5.73969         0.000420     -0.000677      0.000579
     -2.86985     -2.86985      2.86985         0.000427     -0.000697      0.000534
     -5.73969      2.86985      0.00000        -0.000861      0.000769      0.000153
     -2.86985      2.86985      2.86985         0.000520     -0.000169      0.000064
      0.00000      2.86985      5.73969        -0.000807      0.000162     -0.000823
     -2.86985      0.00000      0.00000         0.009701     -0.000009     -0.000424
     -2.86985      8.60954      2.86985        -0.000525     -0.000930     -0.001828
      0.00000      8.60954      5.73969        -0.000277      0.004973     -0.000474
     -0.00000     -0.00000      2.86985        -0.000386     -0.000390      0.015457
 -----------------------------------------------------------------------------------
    total drift:                                0.000115      0.000039      0.000130
```

## Frequencies at the wave vectors that the supercell holds, in THz

(0.400, 0.300, 0.100): 0.83 1.27 2.26 2.86 3.31 3.70

(0.000, 0.500, 0.500): 0.86 0.86 1.34 3.45 3.45 4.14

(0.200, 0.400, −0.200): 1.07 1.52 2.11 2.87 3.66 3.85

(0.500, 0.250, −0.250): 1.17 1.17 2.28 2.94 3.82 3.82

(0.300, 0.350, 0.450): 1.22 1.66 1.99 2.65 2.82 3.97

Further known sources of error: the phonons' missing dipole–dipole term.
